# More states and competing phases in DFT: Y2Ti3Pb3H30

DFT here is VASP in r²SCAN+rVV10.

S24, as DFT relaxed it:
P1; a 3.254, b 3.381, c 42.750, α 92.2, β 92.1, γ 90.0
Y 0.495 0.987 0.143
Y 0.963 0.454 0.074
Ti 0.419 0.882 0.922
Ti 0.439 0.927 0.017
Ti 0.928 0.404 0.969
H 0.320 0.733 0.558
H 0.231 0.661 0.458
H 0.789 0.201 0.522
H 0.471 0.749 0.572
H 0.789 0.229 0.406
H 0.683 0.132 0.419
H 0.420 0.392 0.943
H 0.438 0.415 0.993
H 0.461 0.951 0.067
H 0.978 0.969 0.106
H 0.479 0.470 0.108
H 0.997 0.488 0.144
H 0.930 0.915 0.993
H 0.925 0.893 0.946
H 0.447 0.437 0.038
H 0.949 0.937 0.039
H 0.989 0.247 0.606
H 0.919 0.251 0.509
H 0.231 0.708 0.364
H 0.103 0.600 0.352
H 0.024 0.513 0.236
H 0.554 0.072 0.308
H 0.372 0.743 0.471
H 0.485 0.768 0.669
H 0.010 0.003 0.176
H 0.907 0.872 0.901
H 0.118 0.645 0.249
H 0.657 0.183 0.295
H 0.388 0.784 0.653
H 0.868 0.271 0.621
Pb 0.109 0.355 0.864
Pb 0.965 0.297 0.737
Pb 0.491 0.825 0.796
Y has 10 or 12 H at 2.14–2.37 Å; Ti has 6 to 9 H at 1.85–2.13 Å; Pb has 0 or 2 H at 2.42 Å; H–H contacts of 0.74–0.75 Å.

The relaxation of S24 on the coarser k-mesh, printed by the script:
step   energy/eV  volume/Å³  force/(eV/Å)  pressure/GPa  cycles
   1  -361.31758    481.672        0.1277         0.284      37
   2  -361.31954    491.269        0.1173        -0.114      26
   3  -361.34775    487.903        0.0683        -0.068      18
   4  -361.35468    483.144        0.0341        -0.009      25
   5  -361.36192    481.084        0.0745        -0.027      23
   6  -361.36674    479.912        0.1176         -0.07      12
   7  -361.37088    480.052        0.0814        -0.116      23
   8  -361.37478    478.549        0.2363        -0.222      24
   9  -361.39343    476.892        0.1867        -0.264      24
  10  -361.39767    475.869        0.2008        -0.284      23
  11  -361.40539    473.535        0.2855        -0.136      19
  12  -361.41073    472.106        0.1414        -0.084      14
  13  -361.41854    468.506        0.0978         -0.01      23
  14  -361.41855    468.506        0.0992        -0.016      41
  15  -361.40494     459.41         0.108         0.433      23
  16  -361.42237    470.612        0.0405        -0.085      23
  17  -361.42381    471.806         0.027        -0.134      14
  18  -361.35731    471.806        0.0815        -0.139      38
  19  -361.35252    462.808          0.09         0.306      23
  20  -361.36098    470.745        0.0501        -0.124      22
  21  -361.36375      469.7        0.0149        -0.094      15

VASP's OSZICAR for S24, on the final 10×10×1 k-mesh:
       N       E                     dE             d eps       ncg     rms          rms(c)
DAV:   1    -0.363806782148E+03   -0.36381E+03   -0.18773E+01 20625   0.181E+01    0.113E+01
DAV:   2    -0.376388457424E+03   -0.12582E+02   -0.20415E+02 22635   0.416E+01    0.258E+01
DAV:   3    -0.363490107695E+03    0.12898E+02   -0.95299E+01 20715   0.272E+01    0.104E+01
DAV:   4    -0.361987502242E+03    0.15026E+01   -0.35713E+00 22095   0.739E+00    0.549E+00
DAV:   5    -0.361781712026E+03    0.20579E+00   -0.13312E+00 22080   0.354E+00    0.474E+00
DAV:   6    -0.361475351747E+03    0.30636E+00   -0.11500E+00 22935   0.384E+00    0.202E+00
DAV:   7    -0.361429762337E+03    0.45589E-01   -0.30362E-01 23865   0.205E+00    0.659E-01
DAV:   8    -0.361424427039E+03    0.53353E-02   -0.27193E-02 20040   0.715E-01    0.421E-01
DAV:   9    -0.361418978927E+03    0.54481E-02   -0.46592E-03 20880   0.381E-01    0.329E-01
DAV:  10    -0.361412813640E+03    0.61653E-02   -0.19196E-02 21840   0.568E-01    0.286E-01
DAV:  11    -0.361408735647E+03    0.40780E-02   -0.73558E-03 21450   0.302E-01    0.126E-01
DAV:  12    -0.361404012522E+03    0.47231E-02   -0.20062E-03 20445   0.172E-01    0.127E-01
DAV:  13    -0.361401010599E+03    0.30019E-02   -0.72814E-03 20865   0.371E-01    0.233E-01
DAV:  14    -0.361394140049E+03    0.68706E-02   -0.99343E-03 19350   0.441E-01    0.122E-01
DAV:  15    -0.361391548509E+03    0.25915E-02   -0.14731E-03 19455   0.137E-01    0.934E-02
DAV:  16    -0.361388581637E+03    0.29669E-02   -0.81033E-04 19485   0.153E-01    0.659E-02
DAV:  17    -0.361386769057E+03    0.18126E-02   -0.67249E-04 18750   0.124E-01    0.416E-02
DAV:  18    -0.361383524455E+03    0.32446E-02   -0.67426E-04 19665   0.192E-01    0.392E-02
DAV:  19    -0.361382392276E+03    0.11322E-02   -0.67202E-04 15435   0.110E-01    0.400E-02
DAV:  20    -0.361381660576E+03    0.73170E-03   -0.44159E-04 17295   0.121E-01    0.177E-02
DAV:  21    -0.361381337473E+03    0.32310E-03   -0.43536E-04 15900   0.102E-01    0.214E-02
DAV:  22    -0.361381350031E+03   -0.12557E-04   -0.69208E-04 13725   0.682E-02    0.165E-02
DAV:  23    -0.361381360840E+03   -0.10809E-04   -0.18120E-04 14580   0.272E-02    0.168E-02
DAV:  24    -0.361381361479E+03   -0.63911E-06   -0.86749E-06 12225   0.138E-02
   1 F= -.36138136E+03 E0= -.36136375E+03  d E =-.352293E-01

S22, as DFT relaxed it:
P1; a 3.281, b 3.408, c 41.323, α 87.8, β 89.2, γ 89.9
Y 0.499 0.925 0.908
Y 0.986 0.393 0.979
Ti 0.473 0.822 0.135
Ti 0.476 0.866 0.037
Ti 0.972 0.344 0.086
H 0.433 0.611 0.380
H 0.386 0.542 0.490
H 0.921 0.083 0.422
H 0.372 0.751 0.367
H 0.750 0.116 0.544
H 0.864 0.020 0.531
H 0.470 0.332 0.113
H 0.476 0.355 0.062
H 0.485 0.889 0.988
H 0.992 0.907 0.947
H 0.493 0.408 0.945
H 0.001 0.425 0.908
H 0.973 0.855 0.062
H 0.974 0.833 0.110
H 0.480 0.376 0.016
H 0.980 0.876 0.015
H 0.908 0.278 0.327
H 0.821 0.192 0.435
H 0.234 0.596 0.584
H 0.336 0.488 0.598
H 0.253 0.535 0.687
H 0.831 0.976 0.636
H 0.293 0.664 0.477
H 0.471 0.798 0.259
H 0.005 0.940 0.877
H 0.968 0.816 0.156
H 0.332 0.467 0.703
H 0.733 0.062 0.650
H 0.421 0.685 0.275
H 0.932 0.155 0.312
Pb 0.982 0.301 0.192
Pb 0.517 0.459 0.833
Pb 0.015 0.983 0.777
Y has 10 or 12 H at 2.09–2.39 Å; Ti has 6 to 9 H at 1.86–2.05 Å; Pb has 0 or 2 H at 2.25 Å; H–H contacts of 0.74–0.75 Å.

The relaxation of S22 on the coarser k-mesh, printed by the script:
step   energy/eV  volume/Å³  force/(eV/Å)  pressure/GPa  cycles
   1   -361.4693    464.209        0.2654         0.344      47
   2  -361.47028    473.546        0.2353        -0.049      23
   3  -361.49021     469.46        0.1432        -0.043      19
   4  -361.49812    464.173        0.0487        -0.009      14
   5  -361.50059    462.125        0.0682        -0.046      23
   6  -361.50267    463.699        0.0266        -0.115      13
   7  -361.44283    463.699        0.0712        -0.078      26
   8  -361.43185    454.477        0.0622         0.358      23
   9  -361.45106    463.951        0.0581        -0.078      22
  10  -361.45374    464.731        0.0597        -0.157      17
  11   -361.4576    463.849        0.0549        -0.128      19
  12  -361.46465    461.874        0.0929        -0.089      23
  13  -361.46914    459.858        0.0808        -0.074      22
  14  -361.51219    459.858        0.1386        -0.065      34
  15  -361.50421    450.713        0.1488         0.364      24
  16  -361.52524    459.342        0.0738        -0.152      23
  17  -361.52912    459.286         0.083        -0.085      12
  18     -361.53    460.957        0.0307        -0.155      20
  19  -361.46743    460.957        0.1151        -0.124      23
  20  -361.45731    451.791        0.0979         0.285      22
  21  -361.47659    461.835        0.0413          -0.1      22
  22  -361.47801    461.695        0.0303          -0.1      12

VASP's OSZICAR for S22, on the final 10×10×1 k-mesh:
       N       E                     dE             d eps       ncg     rms          rms(c)
DAV:   1    -0.368018656903E+03   -0.36802E+03   -0.49026E+01 22500   0.257E+01    0.971E+00
DAV:   2    -0.371338626500E+03   -0.33200E+01   -0.59456E+01 21990   0.276E+01    0.244E+01
DAV:   3    -0.361717275447E+03    0.96214E+01   -0.86906E+01 21060   0.279E+01    0.406E+00
DAV:   4    -0.361948262070E+03   -0.23099E+00   -0.27034E+00 22275   0.751E+00    0.389E+00
DAV:   5    -0.361771328555E+03    0.17693E+00   -0.91889E-01 21600   0.455E+00    0.215E+00
DAV:   6    -0.361736563470E+03    0.34765E-01   -0.15495E-01 22035   0.144E+00    0.182E+00
DAV:   7    -0.361715992329E+03    0.20571E-01   -0.97196E-02 21255   0.109E+00    0.161E+00
DAV:   8    -0.361668876055E+03    0.47116E-01   -0.47808E-01 22545   0.227E+00    0.122E+00
DAV:   9    -0.361622478566E+03    0.46397E-01   -0.10490E-01 20895   0.139E+00    0.396E-01
DAV:  10    -0.361616417369E+03    0.60612E-02   -0.15999E-02 21105   0.491E-01    0.329E-01
DAV:  11    -0.361594594703E+03    0.21823E-01   -0.16738E-02 20715   0.547E-01    0.264E-01
DAV:  12    -0.361578548032E+03    0.16047E-01   -0.85720E-03 20715   0.435E-01    0.178E-01
DAV:  13    -0.361554123756E+03    0.24424E-01   -0.91102E-03 19545   0.433E-01    0.176E-01
DAV:  14    -0.361544385648E+03    0.97381E-02   -0.55613E-03 20565   0.325E-01    0.136E-01
DAV:  15    -0.361532501724E+03    0.11884E-01   -0.46647E-03 19800   0.249E-01    0.141E-01
DAV:  16    -0.361519589344E+03    0.12912E-01   -0.30766E-03 19935   0.277E-01    0.159E-01
DAV:  17    -0.361513065528E+03    0.65238E-02   -0.22355E-03 20295   0.206E-01    0.197E-01
DAV:  18    -0.361500207392E+03    0.12858E-01   -0.92761E-03 19575   0.571E-01    0.164E-01
DAV:  19    -0.361497086226E+03    0.31212E-02   -0.34055E-03 19065   0.271E-01    0.963E-02
DAV:  20    -0.361495613421E+03    0.14728E-02   -0.17310E-03 18195   0.261E-01    0.464E-02
DAV:  21    -0.361495218222E+03    0.39520E-03   -0.12532E-03 19335   0.132E-01    0.449E-02
DAV:  22    -0.361495242519E+03   -0.24297E-04   -0.13672E-03 17745   0.103E-01    0.192E-02
DAV:  23    -0.361495280666E+03   -0.38147E-04   -0.40712E-04 14880   0.424E-02    0.239E-02
DAV:  24    -0.361495284854E+03   -0.41882E-05   -0.29893E-05 14895   0.202E-02
   1 F= -.36149528E+03 E0= -.36147799E+03  d E =-.345846E-01

S20, as DFT relaxed it:
P1; a 3.261, b 3.369, c 42.716, α 92.0, β 92.1, γ 90.0
Y 0.641 0.201 0.148
Y 0.107 0.670 0.078
Ti 0.565 0.102 0.926
Ti 0.582 0.144 0.021
Ti 0.071 0.623 0.974
H 0.516 0.904 0.555
H 0.454 0.863 0.451
H 0.991 0.387 0.517
H 0.381 0.888 0.569
H 0.796 0.263 0.397
H 0.932 0.350 0.410
H 0.563 0.611 0.947
H 0.581 0.634 0.998
H 0.606 0.167 0.071
H 0.624 0.685 0.113
H 0.123 0.184 0.111
H 0.144 0.701 0.148
H 0.073 0.134 0.997
H 0.070 0.113 0.951
H 0.591 0.654 0.043
H 0.093 0.154 0.044
H 0.904 0.418 0.606
H 0.839 0.343 0.504
H 0.286 0.752 0.355
H 0.400 0.848 0.343
H 0.319 0.861 0.234
H 0.885 0.350 0.301
H 0.319 0.809 0.464
H 0.471 0.965 0.671
H 0.156 0.215 0.180
H 0.052 0.092 0.905
H 0.338 0.714 0.246
H 0.790 0.220 0.288
H 0.555 0.954 0.655
H 0.042 0.434 0.620
Pb 0.209 0.576 0.868
Pb 0.063 0.515 0.739
Pb 0.595 0.043 0.797
Y has 10 or 12 H at 2.14–2.37 Å; Ti has 6 to 9 H at 1.85–2.13 Å; Pb has 0 or 2 H at 2.39 Å; H–H contacts of 0.74–0.75 Å.

The relaxation of S20 on the coarser k-mesh, printed by the script:
step   energy/eV  volume/Å³  force/(eV/Å)  pressure/GPa  cycles
   1  -361.33843    468.552        0.1216         0.303      35
   2  -361.34259    477.976         0.111        -0.119      24
   3   -361.3725    474.444        0.0724        -0.021      13
   4  -361.38408    472.265         0.032         0.012      16
   5  -361.38936    472.614        0.0289        -0.077      13
   6   -361.3922    470.897        0.0279        -0.112      14
   7  -361.40317    467.628        0.1272        -0.101      25
   8  -361.41867    465.407        0.1575        -0.156      23
   9  -361.42674    465.955        0.0947        -0.153      14
  10  -361.43134     467.03        0.2095        -0.192      15
  11  -361.43089    466.718        0.2872        -0.054      14
  12  -361.43426    466.794        0.1473        -0.096      15
  13   -361.4342    467.585        0.1738        -0.146      19
  14  -361.43517    467.852        0.0592        -0.145      18
  15  -361.43531    467.907        0.1033        -0.135      15
  16  -361.43574     467.42        0.0763         0.081      13
  17  -361.43514    469.375         0.206        -0.173      20
  18  -361.43646    468.715        0.0322        -0.139      23

VASP's OSZICAR for S20, on the final 10×10×1 k-mesh:
       N       E                     dE             d eps       ncg     rms          rms(c)
DAV:   1    -0.456662268919E+03   -0.45666E+03   -0.19255E+02 22176   0.833E+01    0.595E+01
DAV:   2    -0.471089762239E+03   -0.14427E+02   -0.10996E+03 20376   0.297E+02    0.540E+01
DAV:   3    -0.401274265257E+03    0.69815E+02   -0.21221E+02 20464   0.130E+02    0.307E+01
DAV:   4    -0.378942762146E+03    0.22332E+02   -0.31864E+01 21648   0.268E+01    0.219E+01
DAV:   5    -0.372617996932E+03    0.63248E+01   -0.18285E+01 22296   0.130E+01    0.201E+01
DAV:   6    -0.366531929022E+03    0.60861E+01   -0.94963E+00 21744   0.112E+01    0.135E+01
DAV:   7    -0.361663732900E+03    0.48682E+01   -0.64556E+00 21168   0.112E+01    0.561E+00
DAV:   8    -0.361446229998E+03    0.21750E+00   -0.27769E+00 21320   0.747E+00    0.347E+00
DAV:   9    -0.361867614929E+03   -0.42138E+00   -0.20373E+00 19664   0.736E+00    0.544E+00
DAV:  10    -0.361794375084E+03    0.73240E-01   -0.22903E+00 19848   0.777E+00    0.590E+00
DAV:  11    -0.361431807649E+03    0.36257E+00   -0.47556E+00 20248   0.611E+00    0.243E+00
DAV:  12    -0.361448415772E+03   -0.16608E-01   -0.11689E-01 20312   0.138E+00    0.181E+00
DAV:  13    -0.361440486444E+03    0.79293E-02   -0.11583E-02 21880   0.636E-01    0.165E+00
DAV:  14    -0.361426454423E+03    0.14032E-01   -0.88157E-03 19784   0.607E-01    0.135E+00
DAV:  15    -0.361399905095E+03    0.26549E-01   -0.29226E-02 20248   0.935E-01    0.581E-01
DAV:  16    -0.361396305186E+03    0.35999E-02   -0.17226E-02 21512   0.586E-01    0.233E-01
DAV:  17    -0.361395646178E+03    0.65901E-03   -0.10229E-02 20472   0.549E-01    0.376E-01
DAV:  18    -0.361395034201E+03    0.61198E-03   -0.34408E-03 20336   0.318E-01    0.510E-01
DAV:  19    -0.361391396911E+03    0.36373E-02   -0.13021E-03 18528   0.271E-01    0.381E-01
DAV:  20    -0.361388542906E+03    0.28540E-02   -0.14688E-03 18616   0.264E-01    0.243E-01
DAV:  21    -0.361386554742E+03    0.19882E-02   -0.46045E-03 19480   0.398E-01    0.864E-02
DAV:  22    -0.361386327334E+03    0.22741E-03   -0.13959E-03 18832   0.168E-01    0.514E-02
DAV:  23    -0.361386233400E+03    0.93934E-04   -0.48990E-04 16616   0.776E-02    0.303E-02
DAV:  24    -0.361386128590E+03    0.10481E-03   -0.45505E-05 12200   0.482E-02    0.209E-02
DAV:  25    -0.361385999207E+03    0.12938E-03   -0.86597E-05 15072   0.515E-02    0.257E-02
DAV:  26    -0.361385940149E+03    0.59058E-04   -0.70181E-05 10480   0.455E-02    0.231E-02
DAV:  27    -0.361385857683E+03    0.82466E-04   -0.31859E-05 11832   0.480E-02    0.123E-02
DAV:  28    -0.361385846637E+03    0.11046E-04   -0.93522E-05 11368   0.350E-02
   1 F= -.36138585E+03 E0= -.36136860E+03  d E =-.344959E-01

S47, as DFT relaxed it:
P1; a 3.320, b 3.379, c 40.455, α 89.2, β 89.1, γ 90.0
Y 0.604 0.380 0.831
Y 0.091 0.869 0.904
Ti 0.562 0.466 0.060
Ti 0.580 0.370 0.963
Ti 0.070 0.866 0.014
H 0.440 0.012 0.455
H 0.430 0.949 0.566
H 0.936 0.489 0.497
H 0.556 0.914 0.441
H 0.053 0.335 0.623
H 0.930 0.422 0.609
H 0.566 0.943 0.037
H 0.575 0.858 0.988
H 0.589 0.369 0.912
H 0.097 0.374 0.870
H 0.597 0.875 0.868
H 0.104 0.881 0.832
H 0.075 0.365 0.988
H 0.066 0.349 0.036
H 0.584 0.866 0.940
H 0.084 0.363 0.940
H 0.052 0.442 0.399
H 0.046 0.383 0.510
H 0.552 0.834 0.665
H 0.420 0.881 0.680
H 0.495 0.889 0.785
H 0.930 0.354 0.720
H 0.551 0.856 0.553
H 0.558 0.980 0.330
H 0.110 0.387 0.798
H 0.061 0.762 0.061
H 0.726 0.889 0.785
H 0.024 0.368 0.736
H 0.464 0.060 0.345
H 0.948 0.549 0.386
Pb 0.049 0.034 0.116
Pb 0.026 0.974 0.250
Pb 0.537 0.451 0.188
Y has 12 or 14 H at 2.14–2.56 Å; Ti has 6 or 9 H at 1.86–2.07 Å; Pb has 0 or 1 H at 2.40 Å; H–H contacts of 0.74–0.77 Å; Ti–Ti contacts of 2.84 Å.

The relaxation of S47 on the coarser k-mesh, printed by the script:
step   energy/eV  volume/Å³  force/(eV/Å)  pressure/GPa  cycles
   1  -361.45311    451.729        0.3664         0.423      32
   2  -361.45751    460.819        0.3305        -0.097      23
   3  -361.49777    458.251        0.1103        -0.047      14
   4  -361.50845    453.103        0.1054         0.115      22
   5  -361.51176    452.959         0.051        -0.042      22
   6  -361.51366    453.937        0.0249        -0.061      13
   7  -361.44657    453.937        0.1012        -0.043      28
   8  -361.43235    444.912        0.0938         0.448      23
   9  -361.45363    452.756        0.0894         0.017      18
  10  -361.45853    453.742        0.0318        -0.129      21

VASP's OSZICAR for S47, on the final 10×10×1 k-mesh:
       N       E                     dE             d eps       ncg     rms          rms(c)
DAV:   1    -0.398952638906E+03   -0.39895E+03   -0.13023E+02 20416   0.512E+01    0.249E+01
DAV:   2    -0.398837909252E+03    0.11473E+00   -0.25912E+02 19280   0.385E+01    0.618E+01
DAV:   3    -0.374915882918E+03    0.23922E+02   -0.34919E+02 20664   0.973E+01    0.237E+01
DAV:   4    -0.365525072101E+03    0.93908E+01   -0.61290E+01 19720   0.335E+01    0.135E+01
DAV:   5    -0.362551719311E+03    0.29734E+01   -0.90793E+00 20232   0.141E+01    0.805E+00
DAV:   6    -0.362182367298E+03    0.36935E+00   -0.73233E+00 19904   0.132E+01    0.704E+00
DAV:   7    -0.361725710237E+03    0.45666E+00   -0.56970E+00 19992   0.952E+00    0.387E+00
DAV:   8    -0.361625901014E+03    0.99809E-01   -0.60103E-01 20336   0.516E+00    0.254E+00
DAV:   9    -0.361580442467E+03    0.45459E-01   -0.31245E-01 20952   0.207E+00    0.167E+00
DAV:  10    -0.361662384802E+03   -0.81942E-01   -0.47446E-01 19544   0.271E+00    0.241E+00
DAV:  11    -0.361555299758E+03    0.10709E+00   -0.42330E-01 19640   0.246E+00    0.918E-01
DAV:  12    -0.361549581058E+03    0.57187E-02   -0.39244E-02 20456   0.988E-01    0.719E-01
DAV:  13    -0.361543577663E+03    0.60034E-02   -0.97183E-03 20440   0.601E-01    0.389E-01
DAV:  14    -0.361537269087E+03    0.63086E-02   -0.26137E-03 19360   0.262E-01    0.282E-01
DAV:  15    -0.361528933292E+03    0.83358E-02   -0.29624E-03 19960   0.281E-01    0.207E-01
DAV:  16    -0.361510051413E+03    0.18882E-01   -0.81715E-03 19232   0.605E-01    0.327E-01
DAV:  17    -0.361506540254E+03    0.35112E-02   -0.34584E-03 18880   0.250E-01    0.306E-01
DAV:  18    -0.361489304506E+03    0.17236E-01   -0.43022E-03 18480   0.472E-01    0.357E-01
DAV:  19    -0.361479357596E+03    0.99469E-02   -0.59299E-03 18608   0.417E-01    0.263E-01
DAV:  20    -0.361474399436E+03    0.49582E-02   -0.43053E-03 19024   0.395E-01    0.154E-01
DAV:  21    -0.361473346598E+03    0.10528E-02   -0.33037E-03 18680   0.266E-01    0.610E-02
DAV:  22    -0.361472877520E+03    0.46908E-03   -0.91902E-04 19944   0.155E-01    0.584E-02
DAV:  23    -0.361472513781E+03    0.36374E-03   -0.49681E-04 17536   0.107E-01    0.509E-02
DAV:  24    -0.361472303567E+03    0.21021E-03   -0.39098E-04 14872   0.733E-02    0.399E-02
DAV:  25    -0.361472082776E+03    0.22079E-03   -0.83323E-05 13904   0.602E-02    0.454E-02
DAV:  26    -0.361471905883E+03    0.17689E-03   -0.64128E-05 12784   0.507E-02    0.378E-02
DAV:  27    -0.361471780576E+03    0.12531E-03   -0.60111E-05 13424   0.564E-02    0.303E-02
DAV:  28    -0.361471681903E+03    0.98673E-04   -0.90541E-05 14848   0.638E-02    0.231E-02
DAV:  29    -0.361471666221E+03    0.15682E-04   -0.10232E-04 13544   0.421E-02    0.153E-02
DAV:  30    -0.361471666914E+03   -0.69291E-06   -0.36543E-05 10952   0.208E-02
   1 F= -.36147167E+03 E0= -.36145857E+03  d E =-.261922E-01

S2, as DFT relaxed it:
P1; a 3.291, b 3.367, c 40.299, α 88.0, β 89.8, γ 90.0
Y 0.403 0.149 0.830
Y 0.900 0.620 0.904
Ti 0.432 0.053 0.063
Ti 0.402 0.095 0.963
Ti 0.915 0.574 0.013
H 0.518 0.879 0.460
H 0.477 0.850 0.570
H 0.999 0.370 0.501
H 0.633 0.793 0.446
H 0.045 0.227 0.625
H 0.957 0.349 0.611
H 0.419 0.563 0.041
H 0.414 0.585 0.988
H 0.402 0.117 0.910
H 0.902 0.134 0.869
H 0.402 0.635 0.867
H 0.905 0.650 0.830
H 0.904 0.085 0.988
H 0.925 0.064 0.037
H 0.400 0.605 0.940
H 0.902 0.105 0.940
H 0.134 0.316 0.405
H 0.106 0.260 0.515
H 0.512 0.726 0.665
H 0.444 0.840 0.680
H 0.290 0.671 0.783
H 0.939 0.332 0.718
H 0.584 0.746 0.556
H 0.609 0.863 0.335
H 0.905 0.164 0.796
H 0.927 0.045 0.085
H 0.523 0.672 0.783
H 0.944 0.241 0.736
H 0.536 0.919 0.351
H 0.031 0.405 0.390
Pb 0.091 0.528 0.124
Pb 0.031 0.470 0.259
Pb 0.535 0.996 0.198
Y has 12 H at 2.13–2.55 Å; Ti has 6 to 9 H at 1.86–2.14 Å; Pb has 0 or 2 H at 2.37 Å; H–H contacts of 0.74–0.77 Å.

The relaxation of S2 on the coarser k-mesh, printed by the script:
step   energy/eV  volume/Å³  force/(eV/Å)  pressure/GPa  cycles
   1  -361.52597    446.297        0.1262         0.348      26
   2  -361.52616    455.274         0.108        -0.136      24
   3  -361.55009    452.215        0.0793        -0.111      14
   4  -361.55639    446.736        0.0234         0.062      23
   5  -361.56021    447.193        0.0301        -0.033      16
   6  -361.56683     448.04        0.0692        -0.183      15
   7  -361.57128    448.504        0.1077        -0.299      13
   8  -361.57471    448.692        0.0885        -0.391      14
   9  -361.57782    447.368        0.0588        -0.369      19
  10  -361.57845    443.403        0.0505        -0.181      22
  11  -361.58162    441.666        0.0772        -0.081      13
  12  -361.58518    438.534        0.1151         0.061      21
  13  -361.59134    437.549         0.194         0.125      19
  14   -361.6044    439.705         0.152         0.131      12
  15  -361.61691    443.471        0.0956         0.005      22
  16  -361.62489    445.349        0.0631        -0.006      14
  17  -361.62914    447.016        0.1084        -0.112      21
  18  -361.62947    445.871        0.2108        -0.106      13
  19   -361.6306    443.979        0.1296        -0.026      22
  20  -361.63079    445.507        0.2121        -0.099      15
  21  -361.63138    446.276        0.0308        -0.133      21

VASP's OSZICAR for S2, on the final 10×10×1 k-mesh:
       N       E                     dE             d eps       ncg     rms          rms(c)
DAV:   1    -0.364948826233E+03   -0.36495E+03   -0.17150E+01 19016   0.237E+01    0.875E+00
DAV:   2    -0.367498289721E+03   -0.25495E+01   -0.62532E+01 18784   0.239E+01    0.178E+01
DAV:   3    -0.362607799756E+03    0.48905E+01   -0.38284E+01 19688   0.278E+01    0.103E+01
DAV:   4    -0.362067512082E+03    0.54029E+00   -0.12962E+01 20608   0.109E+01    0.540E+00
DAV:   5    -0.361846393221E+03    0.22112E+00   -0.21492E+00 20376   0.525E+00    0.296E+00
DAV:   6    -0.361820781496E+03    0.25612E-01   -0.57884E-01 20056   0.373E+00    0.256E+00
DAV:   7    -0.361704407106E+03    0.11637E+00   -0.38948E-01 19784   0.269E+00    0.112E+00
DAV:   8    -0.361680885440E+03    0.23522E-01   -0.10892E-01 19696   0.146E+00    0.104E+00
DAV:   9    -0.361677171449E+03    0.37140E-02   -0.18247E-02 19520   0.739E-01    0.994E-01
DAV:  10    -0.361673843387E+03    0.33281E-02   -0.32758E-03 20240   0.313E-01    0.860E-01
DAV:  11    -0.361654691015E+03    0.19152E-01   -0.99373E-03 18904   0.611E-01    0.591E-01
DAV:  12    -0.361644618574E+03    0.10072E-01   -0.71986E-03 19664   0.435E-01    0.384E-01
DAV:  13    -0.361633609418E+03    0.11009E-01   -0.79387E-03 19152   0.478E-01    0.204E-01
DAV:  14    -0.361616954375E+03    0.16655E-01   -0.12768E-02 19416   0.611E-01    0.487E-01
DAV:  15    -0.361609971700E+03    0.69827E-02   -0.61041E-03 19592   0.396E-01    0.252E-01
DAV:  16    -0.361598919877E+03    0.11052E-01   -0.30045E-03 19408   0.375E-01    0.115E-01
DAV:  17    -0.361594315846E+03    0.46040E-02   -0.17370E-03 18240   0.211E-01    0.114E-01
DAV:  18    -0.361586432748E+03    0.78831E-02   -0.16230E-03 18304   0.267E-01    0.133E-01
DAV:  19    -0.361582484003E+03    0.39487E-02   -0.23983E-03 18520   0.293E-01    0.278E-01
DAV:  20    -0.361580492829E+03    0.19912E-02   -0.24675E-03 18624   0.271E-01    0.575E-02
DAV:  21    -0.361580039421E+03    0.45341E-03   -0.14832E-03 18040   0.169E-01    0.604E-02
DAV:  22    -0.361580126729E+03   -0.87308E-04   -0.17769E-03 16176   0.107E-01    0.541E-02
DAV:  23    -0.361580159035E+03   -0.32305E-04   -0.32836E-04 12192   0.493E-02    0.595E-02
DAV:  24    -0.361580164771E+03   -0.57368E-05   -0.18743E-05 11504   0.236E-02
   1 F= -.36158016E+03 E0= -.36156515E+03  d E =-.300341E-01

Ti2H5, as DFT relaxed it:
R-3m; a 3.111, b 3.111, c 32.219, α 90.0, β 90.0, γ 120.0
Ti 6c 0.667 0.333 0.127
Ti 6c 0.333 0.667 0.289
H 6c 0.667 0.333 0.295
H 6c 0.667 0.333 0.187
H 6c 0.667 0.333 0.070
H 6c 0.667 0.333 0.016
H 6c 0.333 0.667 0.227
Ti has 8 or 11 H at 1.81–2.02 Å.

The relaxation of Ti2H5 on the coarser k-mesh, printed by the script:
step  energy/eV  volume/Å³  force/(eV/Å)  pressure/GPa  cycles
   1  -99.86821     91.347        0.3064        -1.731      11
   2  -99.91245     91.045         0.223        -1.521       9
   3  -99.92364     89.743        0.0384         0.486      11
   4  -99.92447     90.041        0.0072         0.014      11

VASP's OSZICAR for Ti2H5, on the final 12×12×3 k-mesh:
       N       E                     dE             d eps       ncg     rms          rms(c)
DAV:   1    -0.103619519121E+03   -0.10362E+03   -0.23757E+01 17896   0.279E+01    0.104E+01
DAV:   2    -0.115064445205E+03   -0.11445E+02   -0.41616E+01 19920   0.714E+01    0.251E+01
DAV:   3    -0.994255263833E+02    0.15639E+02   -0.15570E+01 17760   0.502E+01    0.278E+00
DAV:   4    -0.999955594077E+02   -0.57003E+00   -0.18344E+00 17352   0.106E+01    0.168E+00
DAV:   5    -0.999476417488E+02    0.47918E-01   -0.18647E-01 17984   0.494E+00    0.745E-01
DAV:   6    -0.999363102559E+02    0.11331E-01   -0.77352E-02 18112   0.292E+00    0.274E-01
DAV:   7    -0.999399102174E+02   -0.36000E-02   -0.19253E-02 17808   0.149E+00    0.372E-01
DAV:   8    -0.999381944800E+02    0.17157E-02   -0.20912E-02 18056   0.780E-01    0.163E-01
DAV:   9    -0.999381254103E+02    0.69070E-04   -0.36001E-03 18744   0.352E-01    0.110E-01
DAV:  10    -0.999379261778E+02    0.19923E-03   -0.11342E-03 17800   0.390E-01    0.121E-02
DAV:  11    -0.999379438141E+02   -0.17636E-04   -0.89169E-05 15440   0.108E-01    0.974E-03
DAV:  12    -0.999379426319E+02    0.11822E-05   -0.35200E-06  8664   0.402E-02
   1 F= -.99937943E+02 E0= -.99924549E+02  d E =-.267880E-01

Ti4H7, as DFT relaxed it:
P-43m; a 4.371, b 4.371, c 4.371, α 90.0, β 90.0, γ 90.0
Ti 4e 0.254 0.746 0.746
H 3d 0.500 0.000 0.000
H 3c 0.000 0.500 0.500
H 1a 0.000 0.000 0.000
Ti has 7 H at 1.88–1.92 Å.

The relaxation of Ti4H7 on the coarser k-mesh, printed by the script:
step  energy/eV  volume/Å³  force/(eV/Å)  pressure/GPa  cycles
   1  -89.46034     84.443         0.078        -1.593       7
   2  -89.46742     83.363        0.0053          0.27       9
   3  -89.46665     83.518        0.0031         0.004      12

VASP's OSZICAR for Ti4H7, on the final 8×8×8 k-mesh:
       N       E                     dE             d eps       ncg     rms          rms(c)
DAV:   1    -0.894778786908E+02   -0.89478E+02   -0.10340E+00  5328   0.708E+00    0.531E-01
DAV:   2    -0.894801306204E+02   -0.22519E-02   -0.17196E-02  5632   0.212E+00    0.325E-01
DAV:   3    -0.894818126820E+02   -0.16821E-02   -0.27820E-03  5584   0.510E-01    0.149E-01
DAV:   4    -0.894821890848E+02   -0.37640E-03   -0.66534E-04  5728   0.354E-01    0.356E-02
DAV:   5    -0.894821682221E+02    0.20863E-04   -0.11400E-04  5376   0.176E-01    0.857E-03
DAV:   6    -0.894821714101E+02   -0.31881E-05   -0.12677E-05  3952   0.318E-02
   1 F= -.89482171E+02 E0= -.89469301E+02  d E =-.257399E-01

Y4H11, as DFT relaxed it:
I4/mmm; a 5.154, b 5.154, c 10.271, α 90.0, β 90.0, γ 90.0
Y 4c 0.500 0.000 0.000
Y 4e 0.000 0.000 0.745
H 16m 0.737 0.263 0.621
H 4d 0.500 0.000 0.750
H 2b 0.500 0.500 0.000
Y has 12 or 13 H at 2.21–2.58 Å.

The relaxation of Y4H11 on the coarser k-mesh, printed by the script:
step   energy/eV  volume/Å³  force/(eV/Å)  pressure/GPa  cycles
   1  -128.44691    138.705        0.0928         -1.58      22
   2  -128.46107    136.255        0.0241         0.108      13
   3  -128.46142    136.392        0.0026         0.022      24

VASP's OSZICAR for Y4H11, on the final 7×7×7 k-mesh:
       N       E                     dE             d eps       ncg     rms          rms(c)
DAV:   1     0.209362801088E+03    0.20936E+03   -0.28247E+04  7688   0.126E+03
DAV:   2    -0.119059420470E+03   -0.32842E+03   -0.31476E+03  8800   0.315E+02
DAV:   3    -0.145776132756E+03   -0.26717E+02   -0.26364E+02 12280   0.603E+01
DAV:   4    -0.147132434755E+03   -0.13563E+01   -0.13500E+01 11520   0.120E+01
DAV:   5    -0.147151301980E+03   -0.18867E-01   -0.18861E-01 10096   0.145E+00
DAV:   6    -0.147151673686E+03   -0.37171E-03   -0.37168E-03 10776   0.167E-01    0.625E+01
DAV:   7    -0.131737667424E+03    0.15414E+02   -0.54534E+00 11752   0.964E+00    0.494E+01
DAV:   8    -0.128402607816E+03    0.33351E+01   -0.13096E+01  9048   0.145E+01    0.182E+01
DAV:   9    -0.128973957076E+03   -0.57135E+00   -0.20378E+00 10512   0.558E+00    0.163E+01
DAV:  10    -0.129518205910E+03   -0.54425E+00   -0.34124E-01  9664   0.269E+00    0.383E+01
DAV:  11    -0.128473222744E+03    0.10450E+01   -0.23204E+00  9000   0.658E+00    0.110E+00
DAV:  12    -0.128483078143E+03   -0.98554E-02   -0.27767E-01  9888   0.225E+00    0.119E+00
DAV:  13    -0.128481540210E+03    0.15379E-02   -0.29297E-03 10448   0.232E-01    0.851E-01
DAV:  14    -0.128481520247E+03    0.19963E-04   -0.16242E-03  9320   0.183E-01    0.353E-01
DAV:  15    -0.128482072192E+03   -0.55194E-03   -0.77829E-04  9520   0.126E-01    0.305E-01
DAV:  16    -0.128482096480E+03   -0.24289E-04   -0.76782E-05 10488   0.329E-02    0.767E-02
DAV:  17    -0.128482121720E+03   -0.25239E-04   -0.49700E-05  9056   0.277E-02    0.381E-02
DAV:  18    -0.128482129299E+03   -0.75796E-05   -0.14200E-05  8064   0.145E-02    0.978E-03
DAV:  19    -0.128482132864E+03   -0.35644E-05   -0.91595E-06  7672   0.102E-02
   1 F= -.12848213E+03 E0= -.12847428E+03  d E =-.157109E-01  mag=     0.0092

Y2H5, as DFT relaxed it:
I41/amd (origin choice 1); a 5.138, b 5.138, c 10.388, α 90.0, β 90.0, γ 90.0
Y 8e 0.000 0.500 0.998
H 16f 0.250 0.232 0.875
H 4b 0.000 0.500 0.750
Y has 11 H at 2.20–2.57 Å.

The relaxation of Y2H5 on the coarser k-mesh, printed by the script:
step   energy/eV  volume/Å³  force/(eV/Å)  pressure/GPa  cycles
   1  -125.03091    138.594        0.3011        -1.099       6
   2  -125.06934    136.942        0.0133           0.1      10
   3  -125.07024    137.085        0.0025         0.017      10
   4  -125.07055    137.112        0.0004        -0.013      10

VASP's OSZICAR for Y2H5, on the final 7×7×7 k-mesh:
       N       E                     dE             d eps       ncg     rms          rms(c)
DAV:   1    -0.125076774132E+03   -0.12508E+03   -0.13424E+00  3880   0.636E+00    0.107E+00
DAV:   2    -0.125075759103E+03    0.10150E-02   -0.50938E-02  5344   0.892E-01    0.869E-01
DAV:   3    -0.125071665668E+03    0.40934E-02   -0.14554E-02  4608   0.485E-01    0.661E-01
DAV:   4    -0.125071887271E+03   -0.22160E-03   -0.79756E-04  5160   0.132E-01    0.435E-01
DAV:   5    -0.125071971399E+03   -0.84129E-04   -0.30061E-04  4568   0.937E-02    0.206E-01
DAV:   6    -0.125071963398E+03    0.80011E-05   -0.29985E-05  4744   0.295E-02    0.346E-02
DAV:   7    -0.125071962847E+03    0.55190E-06   -0.45530E-06  3216   0.964E-03
   1 F= -.12507196E+03 E0= -.12506852E+03  d E =-.688915E-02

TiH2, as DFT relaxed it:
I4/mmm; a 3.187, b 3.187, c 4.167, α 90.0, β 90.0, γ 90.0
Ti 2a 0.000 0.000 0.000
H 4d 0.500 0.000 0.250
Ti has 8 H at 1.90 Å.

The relaxation of TiH2 on the coarser k-mesh, printed by the script:
step  energy/eV  volume/Å³  force/(eV/Å)  pressure/GPa  cycles
   1  -23.42497      21.57             0        -2.792       7
   2  -23.42082     20.906             0         1.291       8
   3  -23.42722     21.002             0         1.273       8
   4  -23.42872     21.159             0        -0.026       8

VASP's OSZICAR for TiH2, on the final 13×13×15 k-mesh:
       N       E                     dE             d eps       ncg     rms          rms(c)
DAV:   1    -0.234324382604E+02   -0.23432E+02   -0.23326E-01 41348   0.600E+00    0.445E-01
DAV:   2    -0.234315134297E+02    0.92483E-03   -0.40146E-03 43944   0.145E+00    0.192E-01
DAV:   3    -0.234318107659E+02   -0.29734E-03   -0.46030E-04 42288   0.194E-01    0.101E-01
DAV:   4    -0.234320189785E+02   -0.20821E-03   -0.21056E-04 42688   0.139E-01    0.143E-02
DAV:   5    -0.234320236631E+02   -0.46846E-05   -0.79517E-06 43096   0.446E-02    0.567E-03
DAV:   6    -0.234320244736E+02   -0.81057E-06   -0.42416E-07 24936   0.128E-02
   1 F= -.23432024E+02 E0= -.23429687E+02  d E =-.467545E-02

Further known sources of error: the mesh of k-points or wave vectors.
